# Thermoelectric transport: Mn2NiHgO6, polymorph F1

The nominal charges in Mn2NiHgO6 are Mn +4, Ni +2, Hg +2 and O -2.

Seebeck coefficient from the bands alone at 300 K, by net doping, for F1-1 with a gap of 1.53 eV, in μV/K (VASP, r²SCAN+U without spin–orbit coupling; BoltzTraP2; ± is the largest change with a tenth of the k-points left out)
| State | Carriers | 10¹⁸ per cm³ | 10¹⁹ | 10²⁰ | 10¹⁹, with the rate following the density of states |
| --- | --- | --- | --- | --- | --- |
| F1-1 | holes (too heavy for band transport) | +688 | +489 ± 1 | +293 | +444 |
| F1-1 | electrons | −510 | −314 ± 1 | −136 | −260 |

Spins
U − J is 1.8 eV on Mn d, as fixed by matching HSE06's moment in this compound; 3.2 eV on Ni d, as fixed by matching HSE06's moment in this compound. The moments were started opposed, as in the lowest of the calculated orders, and the cell ended with 12.0 μB. That state is kept at every temperature. That parts the two spins' edges by 70 meV for holes and 644 meV for electrons. Once heat disorders the moments both spins would count alike, which can double a band's effective density of states and add up to (k/e) ln 2 to the size of its Seebeck coefficient.

No power factor or zT
Neither is given for holes and electrons, since their scattering wasn't calculated.
